# The study of a defect for S2: Ga2Sb5F21

Its self-consistent runs, the preliminary ones and those for corrections included. Energies and band edges depend on the cutoff and k-points, and different programs and functionals share no zero. A gap that is reported also takes in k-points off these meshes
| Program | Functional | Cutoff (eV) | Cell | Å³/atom | k-points | Energy (eV) | Band edges on its mesh (eV) | Pressure (GPa) | Largest force (eV/Å) |
| --- | --- | --- | --- | --- | --- | --- | --- | --- | --- |
| Our DFT code | r2scan+rvv10 | 500 | Ga2Sb5F21 | 14.292 | 16 | −57072.74081 | 3.2981 8.3968 | −0.672 | 0.1641 |
| Our DFT code | r2scan+rvv10 | 500 | Ga2Sb5F21 | 14.174 | 16 | −57072.75005 | 3.4002 8.5298 | 0.008 | 0.0088 |
| Our DFT code | r2scan+rvv10 | 500 | Ga2Sb5F21 | 14.174 | 50 | −57072.75007 | 3.4261 8.5298 | 0.008 | 0.0088 |
| Our DFT code | r2scan (the frozen core as stored) | 500 | Ga2Sb5F21 | 14.174 | 19 | −57092.11045 | 3.4314 8.5720 | 1.056 | 0.0370 |
| Our DFT code | r2scan (the frozen core as stored) | 500 | Ga2Sb5F21 | 14.174 | 50 | −57092.11045 | 3.4314 8.5720 | 1.056 | 0.0370 |
| Our DFT code | r2scan (the frozen core as stored) | 500 | Ga2Sb5F21 | 14.174 | 50 | −57092.11045 | 3.4314 8.5720 |  |  |
| Our DFT code | hse06 (the frozen core as stored) | 500 | Ga2Sb5F21 | 14.174 | 10 | −56989.43956 | 2.8656 8.9384 |  |  |
| Our DFT code | r2scan (the frozen core as stored) | 500 | Ga2Sb5F21 | 14.174 | 28 | −57092.11043 | 3.4334 8.5337 | 1.056 | 0.0370 |
| VASP | r2scan | 420 | Ga2Sb5F21 | 14.174 | 28 | −288.86694 |  | −4.475 | 0.2546 |
| VASP | r2scan+rvv10 | 420 | Ga2Sb5F21 | 14.174 | 28 | −281.93308 |  | −5.448 | 0.2647 |
| Our DFT code | r2scan | 500 | Ga2Sb5F21 | 14.174 | 19 | −57092.11070 | 3.4332 8.5730 | 1.066 | 0.0398 |
| Our DFT code | r2scan | 500 | Ga2Sb5F21 | 14.174 | 50 | −57092.11070 | 3.4332 8.5730 | 1.066 | 0.0398 |
| Our DFT code | r2scan | 500 | Ga2Sb5F21 | 14.174 | 19 | −57092.11070 | 3.4332 8.5730 |  |  |
| VASP | r2scan+rvv10 | 420 | Ga4 | 19.199 | 120 | −44.13545 |  | −1.199 | 0.0065 |
| VASP | r2scan+rvv10 | 420 | Sb2 | 31.584 | 111 | −51.07742 |  | −0.519 | 0.0882 |
| VASP | r2scan+rvv10 | 420 | Te3 | 36.371 | 60 | −75.72237 |  | −0.573 | 0.0694 |
| Our DFT code | r2scan+rvv10 (spin) | 500 | Ga2F6 | 11.514 | 17 | −12440.51995 | 1.1643 7.3639 | −1.229 | 0.0024 |
| Our DFT code | r2scan+rvv10 | 500 | Ga2F6 | 11.104 | 13 | −12440.53380 | 1.5861 7.9050 | 0.267 | 0.0105 |
| Our DFT code | r2scan+rvv10 | 500 | Ga2F6 | 11.104 | 49 | −12440.53378 | 1.6076 7.9051 | 0.267 | 0.0105 |
| Our DFT code | r2scan+rvv10 (spin) | 500 | Sb2F6 | 16.070 | 24 | −17853.17928 | 3.0926 8.0848 | −1.436 | 0.2820 |
| Our DFT code | r2scan+rvv10 | 500 | Sb2F6 | 15.548 | 15 | −17853.19387 | 3.5142 8.5516 | 0.064 | 0.0315 |
| Our DFT code | r2scan+rvv10 | 500 | Sb2F6 | 15.510 | 15 | −17853.19438 | 3.5219 8.5932 | 0.025 | 0.0061 |
| Our DFT code | r2scan+rvv10 | 500 | Sb2F6 | 15.510 | 64 | −17853.19440 | 3.5220 8.5933 | 0.025 | 0.0061 |
| Our DFT code | r2scan+rvv10 (spin) | 500 | Te4F16 | 16.291 | 12 | −40919.83085 | 2.0083 6.5681 | −1.772 | 0.3739 |
| Our DFT code | r2scan+rvv10 | 500 | Te4F16 | 14.153 | 9 | −40920.06147 | 3.1580 8.1452 | 0.170 | 0.0427 |
| Our DFT code | r2scan+rvv10 | 500 | Te4F16 | 14.152 | 10 | −40920.06241 | 3.1593 8.1391 | −0.019 | 0.0145 |
| Our DFT code | r2scan+rvv10 | 500 | Te4F16 | 14.152 | 36 | −40920.06240 | 3.1593 8.1391 | −0.018 | 0.0145 |

Its other runs
| Program | Run | Functional | Cutoff or basis | Atoms | k-mesh | Charge | Energy (eV) | Levels round the gap (eV) |
| --- | --- | --- | --- | --- | --- | --- | --- | --- |
| VASP | supercell | pbesol | 300 eV | 84 | one point |  | −412.18441 | 0.831 0.867 5.309 5.597 |
| VASP | supercell | pbesol | 300 eV | 84 | one point | +1 | −412.21477 | 0.874 0.939 4.870 5.038 |
| VASP | supercell | pbesol | 300 eV | 84 | one point | +1 | −412.27322 | 0.848 0.890 4.823 5.276 |
| VASP | supercell | pbesol | 300 eV | 84 | one point | +1 | −412.39328 | 0.786 0.870 4.916 5.267 |
| VASP | supercell | pbesol | 300 eV | 84 | one point | -1 | −404.63632 | 1.148 3.515 5.081 5.320 |
| VASP | supercell | pbesol | 300 eV | 84 | one point | -1 | −404.63939 | 1.165 3.505 5.068 5.319 |
| VASP | supercell | pbesol | 300 eV | 84 | one point | -1 | −404.48327 | 1.040 3.454 5.235 5.374 |
| VASP | supercell | pbesol | 300 eV | 84 | one point | -1 | −404.65543 | 1.227 3.450 5.157 5.324 |
| VASP | supercell | pbesol | 300 eV | 84 | one point | -1 | −405.36782 | 1.175 2.674 5.116 5.414 |
| VASP | supercell | pbesol | 300 eV | 84 | one point | -3 | −397.70390 | 2.658 2.789 5.133 5.285 |
| VASP | supercell | pbesol | 300 eV | 84 | one point | -3 | −397.75244 | 1.994 2.759 4.918 5.260 |
| VASP | supercell | pbesol | 300 eV | 84 | one point | -3 | −397.41283 | 2.015 2.561 4.878 5.264 |
| VASP | supercell | pbesol | 300 eV | 84 | one point | -3 | −397.39854 | 2.144 2.654 4.490 5.311 |
| VASP | supercell | pbesol | 300 eV | 84 | one point | -3 | −396.97945 | 2.911 3.769 5.167 5.394 |
| VASP | supercell | pbesol | 300 eV | 84 | one point | +1 | −412.04686 | 0.951 1.165 4.760 5.130 |
| VASP | supercell | pbesol | 300 eV | 84 | one point | -2 | −400.95590 | 2.470 3.604 5.300 5.380; 1.189 2.677 4.441 5.330 |
| VASP | supercell | pbesol | 300 eV | 84 | one point | -2 | −400.53045 | 1.594 3.140 4.900 5.330; 1.283 1.765 4.075 5.084 |
| VASP | supercell | pbesol | 300 eV | 84 | one point | -2 | −400.95847 | 2.472 3.594 5.299 5.376; 1.193 2.680 4.434 5.330 |
| VASP | supercell | pbesol | 300 eV | 84 | one point |  | −408.26970 | 1.017 3.236 4.898 5.347; 0.801 1.026 4.231 5.092 |
| VASP | supercell | pbesol | 300 eV | 84 | one point |  | −408.48022 | 1.055 2.542 5.081 5.386; 0.885 1.060 3.554 5.229 |
| VASP | supercell | pbesol | 300 eV | 84 | one point |  | −408.27677 | 1.051 3.214 4.954 5.351; 0.812 1.060 4.211 5.140 |
| VASP | supercell | r2scan+rvv10 | 420 eV | 84 | one point |  | −845.87088 | 0.572 0.594 5.760 5.958 |
| VASP | supercell | r2scan+rvv10 | 420 eV | 84 | one point | +1 | −846.54723 | 0.514 0.617 5.356 5.718 |
| VASP | supercell | r2scan+rvv10 | 420 eV | 84 | one point | -1 | −839.42928 | 1.005 2.519 5.441 5.826 |
| VASP | supercell | r2scan+rvv10 | 420 eV | 84 | one point | -3 | −831.29640 | 1.860 2.288 5.061 5.636 |
| VASP | supercell | r2scan+rvv10 | 420 eV | 84 | one point | -2 | −834.38889 | 1.406 2.622 5.093 5.724; 1.118 1.590 4.321 5.398 |
| VASP | supercell | r2scan+rvv10 | 420 eV | 84 | one point |  | −842.60825 | 0.852 2.081 5.379 5.774; 0.638 0.860 3.815 5.653 |
